# The study of a defect in HSE06 for F1-1: KRbTa3AuO9

Its self-consistent runs, the preliminary ones and those for corrections included. Energies and band edges depend on the cutoff and k-points, and different programs and functionals share no zero. A gap that is reported also takes in k-points off these meshes
| Program | Functional | Cutoff (eV) | Cell | Å³/atom | k-points | Energy (eV) | Band edges on its mesh (eV) | Pressure (GPa) | Largest force (eV/Å) |
| --- | --- | --- | --- | --- | --- | --- | --- | --- | --- |
| Our DFT code | r2scan+rvv10 | 500 | Rb4K4Au4Ta12O36 | 15.566 | 7 | −211735.22502 | 7.8508 10.2505 | −0.382 | 0.1899 |
| Our DFT code | r2scan+rvv10 | 500 | Rb4K4Au4Ta12O36 | 15.542 | 7 | −211735.23075 | 7.8861 10.2878 | −0.003 | 0.0091 |
| Our DFT code | r2scan+rvv10 | 500 | Rb4K4Au4Ta12O36 | 15.542 | 26 | −211735.23069 | 7.8875 10.2878 | −0.003 | 0.0091 |
| Our DFT code | r2scan (the frozen core as stored) | 500 | Rb4K4Au4Ta12O36 | 15.542 | 7 | −211800.94937 | 7.9120 10.3104 | 1.040 | 0.0772 |
| Our DFT code | r2scan (the frozen core as stored) | 500 | Rb4K4Au4Ta12O36 | 15.542 | 26 | −211800.94931 | 7.9133 10.3104 | 1.040 | 0.0772 |
| Our DFT code | r2scan (the frozen core as stored) | 500 | Rb4K4Au4Ta12O36 | 15.542 | 26 | −211800.94931 | 7.9133 10.3104 |  |  |
| Our DFT code | hse06 (the frozen core as stored) | 500 | Rb4K4Au4Ta12O36 | 15.542 | 6 | −211513.00335 | 7.4632 10.6418 |  |  |
| Our DFT code | r2scan (the frozen core as stored) | 500 | Rb4K4Au4Ta12O36 | 15.542 | 14 | −211800.94933 | 7.9133 10.3349 | 1.040 | 0.0772 |
| VASP | r2scan | 420 | Rb4K4Au4Ta12O36 | 15.542 | 14 | −1237.53432 |  | 0.585 | 0.1667 |
| VASP | r2scan+rvv10 | 420 | Rb4K4Au4Ta12O36 | 15.542 | 14 | −1224.93354 |  | −0.401 | 0.2238 |
| Our DFT code | r2scan | 500 | Rb4K4Au4Ta12O36 | 15.542 | 7 | −211800.83320 | 7.9162 10.3193 | 1.176 | 0.0485 |
| Our DFT code | r2scan | 500 | Rb4K4Au4Ta12O36 | 15.542 | 26 | −211800.83314 | 7.9175 10.3193 | 1.176 | 0.0485 |
| Our DFT code | r2scan | 500 | Rb4K4Au4Ta12O36 | 15.542 | 7 | −211800.83320 | 7.9162 10.3193 |  |  |
| Our DFT code | r2scan | 500 | Rb4K4Au4Ta12O36 | 15.542 | 10 | −211800.83310 | 7.9179 10.3438 |  |  |

Its other runs
| Program | Run | Functional | Cutoff or basis | Atoms | k-mesh | Charge | Energy (eV) | Levels round the gap (eV) |
| --- | --- | --- | --- | --- | --- | --- | --- | --- |
| VASP | supercell | pbesol | 300 eV | 60 | one point |  | −507.08794 | 1.113 1.395 3.477 3.629 |
| VASP | supercell | pbesol | 300 eV | 60 | one point | -1 | −500.45971 | 1.069 1.353 3.506 3.625 |
| VASP | supercell | pbesol | 300 eV | 60 | one point | -1 | −500.69608 | 1.103 1.389 3.364 3.514 |
| VASP | supercell | pbesol | 300 eV | 60 | one point | -1 | −500.71021 | 1.075 1.369 3.451 3.631 |
| VASP | supercell | pbesol | 300 eV | 60 | one point | +1 | −502.77453 | 0.233 0.467 0.741 3.464 |
| VASP | supercell | pbesol | 300 eV | 60 | one point | +1 | −502.77254 | 0.233 0.458 0.740 3.465 |
| VASP | supercell | pbesol | 300 eV | 60 | one point | +1 | −500.56292 | 1.154 1.419 2.892 3.245 |
| VASP | supercell | pbesol | 300 eV | 60 | one point |  | −501.95194 | 0.692 0.911 3.453 3.651; 0.361 0.796 1.116 3.465 |
| VASP | supercell | pbesol | 300 eV | 60 | one point |  | −501.94798 | 0.691 0.910 3.462 3.651; 0.362 0.795 1.116 3.475 |
| VASP | supercell | pbesol | 300 eV | 60 | one point |  | −501.95049 | 0.698 0.920 3.462 3.657; 0.368 0.803 1.126 3.474 |
| VASP | supercell | r2scan+rvv10 | 420 eV | 60 | one point |  | −1224.93744 | 0.674 0.972 3.479 3.630 |
| VASP | supercell | r2scan+rvv10 | 420 eV | 60 | one point | -1 | −1187.31313 | 0.627 0.938 3.445 3.615 |
| VASP | supercell | r2scan+rvv10 | 420 eV | 60 | one point | +1 | −1186.45901 | 0.719 0.999 2.952 3.196 |
| VASP | supercell distorted for a carrier | pbesol | 300 eV | 60 | one point | -1 | −500.30290 | 1.403 1.833 3.529 3.643 |
| VASP | supercell distorted for a carrier | pbesol | 300 eV | 60 | one point | -1 | −500.36467 | 1.315 1.714 3.487 3.640 |
| VASP | supercell distorted for a carrier | pbesol | 300 eV | 60 | one point | -1 | −500.32134 | 1.336 1.855 3.520 3.659 |
| VASP | supercell distorted for a carrier | pbesol | 300 eV | 60 | one point | -1 | −500.25662 | 1.343 1.693 3.562 3.701 |
| VASP | supercell distorted for a carrier | pbesol | 300 eV | 60 | one point | -1 | −500.13850 | 1.442 1.898 3.529 3.645 |
| VASP | supercell | pbesol | 300 eV | 60 | one point |  | −507.08632 | 1.112 1.396 3.477 3.626 |
| VASP | supercell | hse06 | 420 eV | 60 | one point | -1 | −580.06943 | 0.140 0.496 3.782 3.985 |
| VASP | supercell | hse06 | 420 eV | 60 | one point |  | −586.15459 | 0.183 0.526 3.807 3.968 |
| VASP | supercell | hse06 | 420 eV | 60 | one point |  | −580.82432 | −0.336 −0.092 3.786 4.002; −0.518 0.008 0.961 3.807 |
